# A search for the first reaction for S22: Fr5Hg

Its self-consistent runs, the preliminary ones and those for corrections included. Energies and band edges depend on the cutoff and k-points, and different programs and functionals share no zero
| Program | Functional | Cutoff (eV) | Cell | Å³/atom | k-points | Energy (eV) | Pressure (GPa) | Largest force (eV/Å) |
| --- | --- | --- | --- | --- | --- | --- | --- | --- |
| VASP | r2scan+rvv10 (spin) | 500 | Fr2Hg2 | 51.696 | 9 | −222.05722 |  | 0.0359 |
| VASP | r2scan+rvv10 (spin) | 600 | Fr2Hg2 | 48.499 | 13 | −222.12457 | 0.009 | 0.0180 |
| VASP | r2scan+rvv10 (spin) | 500 | Fr2Hg2 | 48.499 | 36 | −222.14881 |  | 0.0487 |
| VASP | r2scan+rvv10 | 500 | Fr2Hg2 | 48.499 | 36 | −222.14882 |  | 0.0493 |
| VASP | r2scan+rvv10 | 600 | Fr2Hg2 | 48.499 | 160 | −222.14703 | 0.008 | 0.0117 |
| VASP | r2scan+rvv10 (spin) | 500 | Fr5Hg6 | 49.144 | 8 | −604.28242 |  | 0.0349 |
| VASP | r2scan+rvv10 | 600 | Fr5Hg6 | 46.005 | 9 | −604.43339 | 0.008 | 0.0056 |
| VASP | r2scan+rvv10 (spin) | 500 | Fr5Hg6 | 46.005 | 18 | −604.28290 |  | 0.0284 |
| VASP | r2scan+rvv10 | 500 | Fr5Hg6 | 46.005 | 18 | −604.28290 |  | 0.0280 |
| VASP | r2scan+rvv10 | 600 | Fr5Hg6 | 46.005 | 33 | −604.29092 | 0.116 | 0.0209 |
| VASP | r2scan+rvv10 (spin) | 500 | Fr15Hg1 | 114.070 | 4 | −976.90122 |  | 0.0145 |
| VASP | r2scan+rvv10 (spin) | 600 | Fr15Hg1 | 103.283 | 4 | −977.01577 | −0.005 | 0.0201 |
| VASP | r2scan+rvv10 (spin) | 600 | Fr15Hg1 | 103.692 | 4 | −977.05297 | 0.003 | 0.0267 |
| VASP | r2scan+rvv10 | 500 | Fr15Hg1 | 103.692 | 6 | −977.13867 |  | 0.0252 |
| VASP | r2scan+rvv10 (spin) | 500 | Fr15Hg1 | 103.692 | 6 | −977.19253 |  | 0.0282 |
| VASP | r2scan+rvv10 (spin) | 600 | Fr15Hg1 | 103.692 | 8 | −977.17676 | 0.003 | 0.0297 |
| VASP | r2scan+rvv10 (spin) | 500 | Fr3Hg4 | 47.810 | 8 | −382.14844 |  | 0.0328 |
| VASP | r2scan+rvv10 | 600 | Fr3Hg4 | 45.212 | 9 | −382.14922 | −0.012 | 0.0159 |
| VASP | r2scan+rvv10 (spin) | 500 | Fr3Hg4 | 45.212 | 21 | −382.12985 |  | 0.0495 |
| VASP | r2scan+rvv10 | 500 | Fr3Hg4 | 45.212 | 21 | −382.12985 |  | 0.0496 |
| VASP | r2scan+rvv10 | 600 | Fr3Hg4 | 45.212 | 40 | −382.14958 | 0.086 | 0.0425 |
| VASP | r2scan+rvv10 (spin) | 500 | Fr12Hg1 | 111.004 | 3 | −791.44458 |  | 0.0209 |
| VASP | r2scan+rvv10 | 600 | Fr12Hg1 | 99.044 | 3 | −791.53409 | 0.007 | 0.0080 |
| VASP | r2scan+rvv10 | 600 | Fr12Hg1 | 99.044 | 7 | −791.51242 | −0.019 | 0.0100 |
| VASP | r2scan+rvv10 (spin) | 500 | Fr8Hg1 | 110.730 | 3 | −544.02886 |  | 0.0257 |
| VASP | r2scan+rvv10 (spin) | 600 | Fr8Hg1 | 96.955 | 6 | −544.09872 | 0.007 | 0.0029 |
| VASP | r2scan+rvv10 | 500 | Fr8Hg1 | 96.955 | 11 | −543.99184 |  | 0.0133 |
| VASP | r2scan+rvv10 (spin) | 500 | Fr8Hg1 | 96.955 | 11 | −544.03030 |  | 0.0153 |
| VASP | r2scan+rvv10 (spin) | 600 | Fr8Hg1 | 96.955 | 15 | −544.02910 | 0.024 | 0.0252 |
| VASP | r2scan+rvv10 (spin) | 600 | Fr8Hg1 | 96.955 | 15 | −544.06703 | −0.014 | 0.0175 |
| VASP | r2scan+rvv10 (spin) | 500 | Fr2Hg4 | 40.159 | 8 | −320.05220 |  | 0.0388 |
| VASP | r2scan+rvv10 | 600 | Fr2Hg4 | 37.866 | 11 | −320.15259 | 0.046 | 0.0025 |
| VASP | r2scan+rvv10 (spin) | 500 | Fr2Hg4 | 37.866 | 24 | −320.11385 |  | 0.0195 |
| VASP | r2scan+rvv10 | 500 | Fr2Hg4 | 37.866 | 24 | −320.11385 |  | 0.0193 |
| VASP | r2scan+rvv10 | 600 | Fr2Hg4 | 37.866 | 51 | −320.16029 | 0.068 | 0.0199 |
| VASP | r2scan+rvv10 (spin) | 500 | Fr6Hg1 | 102.794 | 4 | −420.64041 |  | 0.0206 |
| VASP | r2scan+rvv10 | 600 | Fr6Hg1 | 91.585 | 4 | −420.63710 | −0.001 | 0.0060 |
| VASP | r2scan+rvv10 | 600 | Fr6Hg1 | 91.585 | 18 | −420.56756 | −0.002 | 0.0065 |
| VASP | r2scan+rvv10 (spin) | 500 | Fr4Hg4 | 49.991 | 10 | −444.20758 |  | 0.1300 |
| VASP | r2scan+rvv10 | 600 | Fr4Hg4 | 47.710 | 14 | −444.27914 | 0.031 | 0.0191 |
| VASP | r2scan+rvv10 (spin) | 500 | Fr4Hg4 | 47.710 | 37 | −444.25839 |  | 0.0260 |
| VASP | r2scan+rvv10 | 500 | Fr4Hg4 | 47.710 | 37 | −444.25839 |  | 0.0268 |
| VASP | r2scan+rvv10 | 600 | Fr4Hg4 | 47.710 | 76 | −444.28886 | 0.039 | 0.0253 |
| VASP | r2scan+rvv10 (spin) | 500 | Fr4Hg6 | 43.491 | 8 | −542.12706 |  | 0.0375 |
| VASP | r2scan+rvv10 | 600 | Fr4Hg6 | 40.584 | 8 | −542.30122 | −0.005 | 0.0132 |
| VASP | r2scan+rvv10 | 600 | Fr4Hg6 | 40.957 | 10 | −542.19500 | −0.007 | 0.0071 |
| VASP | r2scan+rvv10 | 600 | Fr4Hg6 | 40.888 | 10 | −542.19518 | 0.007 | 0.0099 |
| VASP | r2scan+rvv10 (spin) | 500 | Fr4Hg6 | 40.888 | 18 | −542.08200 |  | 0.0376 |
| VASP | r2scan+rvv10 | 500 | Fr4Hg6 | 40.888 | 18 | −542.08200 |  | 0.0420 |
| VASP | r2scan+rvv10 | 600 | Fr4Hg6 | 40.888 | 34 | −542.12988 | 0.152 | 0.0350 |
| VASP | r2scan+rvv10 (spin) | 500 | Fr7Hg1 | 99.081 | 4 | −482.02816 |  | 0.0608 |
| VASP | r2scan+rvv10 (spin) | 600 | Fr7Hg1 | 92.888 | 4 | −482.12800 | 0.025 | 0.0172 |
| VASP | r2scan+rvv10 (spin) | 600 | Fr7Hg1 | 92.950 | 4 | −482.12788 | 0.025 | 0.0182 |
| VASP | r2scan+rvv10 | 500 | Fr7Hg1 | 92.950 | 8 | −482.11559 |  | 0.0265 |
| VASP | r2scan+rvv10 (spin) | 500 | Fr7Hg1 | 92.950 | 8 | −482.12687 |  | 0.0216 |
| VASP | r2scan+rvv10 (spin) | 600 | Fr7Hg1 | 92.950 | 12 | −482.13137 | 0.046 | 0.0231 |
| VASP | r2scan+rvv10 (spin) | 500 | Fr5Hg4 | 59.162 | 6 | −505.90488 |  | 0.1305 |
| VASP | r2scan+rvv10 | 600 | Fr5Hg4 | 52.276 | 9 | −506.11732 | 0.002 | 0.0236 |
| VASP | r2scan+rvv10 | 600 | Fr5Hg4 | 52.304 | 9 | −506.11770 | −0.001 | 0.0070 |
| VASP | r2scan+rvv10 (spin) | 500 | Fr5Hg4 | 52.304 | 18 | −506.11391 |  | 0.0322 |
| VASP | r2scan+rvv10 | 500 | Fr5Hg4 | 52.304 | 18 | −506.11391 |  | 0.0320 |
| VASP | r2scan+rvv10 | 600 | Fr5Hg4 | 52.304 | 36 | −506.13261 | 0.030 | 0.0203 |
| VASP | r2scan+rvv10 (spin) | 500 | Fr3Hg2 | 59.649 | 8 | −283.93413 |  | 0.1999 |
| VASP | r2scan+rvv10 | 600 | Fr3Hg2 | 54.178 | 11 | −284.00523 | −0.010 | 0.0056 |
| VASP | r2scan+rvv10 (spin) | 500 | Fr3Hg2 | 54.178 | 24 | −284.00164 |  | 0.0237 |
| VASP | r2scan+rvv10 | 500 | Fr3Hg2 | 54.178 | 24 | −284.00162 |  | 0.0242 |
| VASP | r2scan+rvv10 | 600 | Fr3Hg2 | 54.178 | 38 | −284.02448 | −0.010 | 0.0114 |
| VASP | r2scan+rvv10 (spin) | 500 | Hg10Fr12 | 56.712 | 4 | −1233.90533 |  | 0.1238 |
| VASP | r2scan+rvv10 | 600 | Hg10Fr12 | 51.625 | 6 | −1234.34666 | −0.011 | 0.0134 |
| VASP | r2scan+rvv10 (spin) | 500 | Hg10Fr12 | 51.625 | 12 | −1234.23675 |  | 0.0392 |
| VASP | r2scan+rvv10 | 500 | Hg10Fr12 | 51.625 | 12 | −1234.23675 |  | 0.0398 |
| VASP | r2scan+rvv10 | 600 | Hg10Fr12 | 51.625 | 12 | −1234.28630 | 0.009 | 0.0485 |
| VASP | r2scan+rvv10 (spin) | 500 | Fr4Hg2 | 72.724 | 10 | −345.94769 |  | 0.1156 |
| VASP | r2scan+rvv10 | 600 | Fr4Hg2 | 64.646 | 13 | −346.12334 | 0.015 | 0.0140 |
| VASP | r2scan+rvv10 | 600 | Fr4Hg2 | 64.510 | 13 | −346.12353 | 0.007 | 0.0133 |
| VASP | r2scan+rvv10 (spin) | 500 | Fr4Hg2 | 64.510 | 37 | −346.05691 |  | 0.0256 |
| VASP | r2scan+rvv10 | 500 | Fr4Hg2 | 64.510 | 37 | −346.05540 |  | 0.0254 |
| VASP | r2scan+rvv10 | 600 | Fr4Hg2 | 64.510 | 74 | −346.07453 | 0.051 | 0.0136 |
| VASP | r2scan+rvv10 (spin) | 500 | Fr1H1 | 33.509 | 8 | −65.77465 |  | 0.0000 |
| VASP | r2scan+rvv10 | 600 | Fr1H1 | 32.956 | 8 | −65.77587 | −0.007 | 0.0000 |
| VASP | r2scan+rvv10 | 600 | Fr1H1 | 32.956 | 20 | −65.77723 | −0.029 | 0.0000 |
| VASP | r2scan+rvv10 (spin) | 500 | Fr4H3 | 43.767 | 4 | −259.09804 |  | 0.0731 |
| VASP | r2scan+rvv10 | 600 | Fr4H3 | 41.863 | 5 | −259.04498 | −0.011 | 0.0072 |
| VASP | r2scan+rvv10 | 600 | Fr4H3 | 41.863 | 24 | −259.08568 | −0.045 | 0.0187 |
| VASP | r2scan+rvv10 (spin) | 500 | Fr6H5 | 39.022 | 8 | −390.46860 |  | 0.0256 |
| VASP | r2scan+rvv10 (spin) | 600 | Fr6H5 | 37.671 | 10 | −390.48963 | −0.008 | 0.0101 |
| VASP | r2scan+rvv10 | 500 | Fr6H5 | 37.671 | 22 | −390.30026 |  | 0.0435 |
| VASP | r2scan+rvv10 (spin) | 500 | Fr6H5 | 37.671 | 22 | −390.49434 |  | 0.0119 |
| VASP | r2scan+rvv10 (spin) | 600 | Fr6H5 | 37.671 | 39 | −390.49556 | −0.038 | 0.0112 |
| VASP | r2scan+rvv10 (spin) | 500 | Fr8H1 | 97.021 | 3 | −499.03552 |  | 0.0832 |
| VASP | r2scan+rvv10 (spin) | 600 | Fr8H1 | 90.532 | 4 | −498.86772 | −0.012 | 0.0145 |
| VASP | r2scan+rvv10 | 500 | Fr8H1 | 90.532 | 10 | −498.86619 |  | 0.0285 |
| VASP | r2scan+rvv10 (spin) | 500 | Fr8H1 | 90.532 | 10 | −498.93395 |  | 0.0360 |
| VASP | r2scan+rvv10 (spin) | 600 | Fr8H1 | 90.532 | 14 | −498.94985 | −0.003 | 0.0274 |
| VASP | r2scan+rvv10 (spin) | 500 | Fr4Hg2 | 80.019 | 7 | −345.79209 |  | 0.1066 |
| VASP | r2scan+rvv10 (spin) | 600 | Fr4Hg2 | 70.118 | 9 | −345.82592 | −0.013 | 0.0123 |
| VASP | r2scan+rvv10 (spin) | 600 | Fr4Hg2 | 69.569 | 9 | −345.82698 | −0.003 | 0.0120 |
| VASP | r2scan+rvv10 (spin) | 500 | Fr4Hg2 | 69.569 | 20 | −345.82169 |  | 0.0683 |
| VASP | r2scan+rvv10 | 500 | Fr4Hg2 | 69.569 | 20 | −345.81409 |  | 0.0553 |
| VASP | r2scan+rvv10 (spin) | 600 | Fr4Hg2 | 69.569 | 39 | −345.84952 | 0.019 | 0.0662 |
| VASP | r2scan+rvv10 (spin) | 500 | Fr10H2 | 88.398 | 4 | −626.30187 |  | 0.0796 |
| VASP | r2scan+rvv10 (spin) | 600 | Fr10H2 | 80.471 | 4 | −626.39255 | 0.008 | 0.0119 |
| VASP | r2scan+rvv10 | 500 | Fr10H2 | 80.471 | 14 | −626.33914 |  | 0.0139 |
| VASP | r2scan+rvv10 (spin) | 500 | Fr10H2 | 80.471 | 14 | −626.45176 |  | 0.0115 |
| VASP | r2scan+rvv10 (spin) | 600 | Fr10H2 | 80.471 | 20 | −626.44882 | 0.023 | 0.0104 |
| VASP | r2scan+rvv10 (spin) | 500 | Fr5H4 | 40.589 | 6 | −324.70593 |  | 0.0316 |
| VASP | r2scan+rvv10 (spin) | 600 | Fr5H4 | 38.561 | 6 | −324.73320 | −0.004 | 0.0032 |
| VASP | r2scan+rvv10 | 500 | Fr5H4 | 38.561 | 9 | −324.60775 |  | 0.0381 |
| VASP | r2scan+rvv10 (spin) | 500 | Fr5H4 | 38.561 | 9 | −324.73369 |  | 0.0159 |
| VASP | r2scan+rvv10 (spin) | 600 | Fr5H4 | 38.561 | 15 | −324.72926 | −0.045 | 0.0130 |
| VASP | r2scan+rvv10 (spin) | 600 | Fr5H4 | 38.561 | 28 | −324.72828 | −0.044 | 0.0147 |
| VASP | r2scan+rvv10 (spin) | 500 | Fr2H1 | 57.171 | 12 | −127.56134 |  | 0.0537 |
| VASP | r2scan+rvv10 (spin) | 600 | Fr2H1 | 53.326 | 18 | −127.55788 | −0.004 | 0.0055 |
| VASP | r2scan+rvv10 | 500 | Fr2H1 | 53.326 | 57 | −127.55789 |  | 0.0240 |
| VASP | r2scan+rvv10 (spin) | 500 | Fr2H1 | 53.326 | 57 | −127.55925 |  | 0.0212 |
| VASP | r2scan+rvv10 (spin) | 600 | Fr2H1 | 53.326 | 199 | −127.55707 | 0.041 | 0.0252 |
| VASP | r2scan+rvv10 (spin) | 500 | Fr1H1 | 30.549 | 10 | −65.74773 |  | 0.0000 |
| VASP | r2scan+rvv10 | 600 | Fr1H1 | 29.307 | 8 | −65.75382 | 0.030 | 0.0000 |
| VASP | r2scan+rvv10 | 600 | Fr1H1 | 29.307 | 28 | −65.75191 | 0.016 | 0.0000 |
